# Tests for magnetic moments: Os5Pd3

Os5Pd3 is treated as an alloy, with no charges.

Our DFT code, spin-polarised r²SCAN, polymorph S6, seeded moments: opposed 1 (some lines and columns)
Crystal: 16 atoms, lattice volume = 228.114 Å³
Starting moments: Σ|m| = 6 μB on 6 of 16 sites
SCF iter   1: F=-139405.419981 eV  dr2=1.66e4  M=-0.010 μB ∫|m|=4.968 μB
SCF iter   2: F=-155832.284033 eV  dr2=6.58e1  M=0.024 μB ∫|m|=1.865 μB
SCF iter  20: F=-155890.281504 eV  dr2=1.35e-7  M=-0.061 μB ∫|m|=0.068 μB
SCF iter  39: F=-155890.281499 eV  dr2=1.51e-10  M=0.002 μB ∫|m|=0.002 μB
SCF converged after 39 iterations
Magnetization: 0.0016 μB (134.0008 up, 133.9992 down)
Absolute magnetization: 0.0018 μB (∫|ρ↑−ρ↓|, with the PAW one-centre terms)
E sigma→0 (E₀):  -155890.243115 eV

Our DFT code, spin-polarised r²SCAN, polymorph S7, seeded moments: parallel (some lines and columns)
Crystal: 16 atoms, lattice volume = 228.113 Å³
Starting moments: Σ|m| = 6 μB on 6 of 16 sites
SCF iter   1: F=-138992.621642 eV  dr2=1.70e4  M=3.738 μB ∫|m|=4.049 μB
SCF iter   2: F=-155833.578272 eV  dr2=6.47e1  M=1.921 μB ∫|m|=2.207 μB
SCF iter  41: F=-155890.297874 eV  dr2=4.89e-3  M=0.736 μB ∫|m|=0.885 μB
SCF iter  80: F=-155890.303693 eV  dr2=1.30e-9  M=-0.002 μB ∫|m|=0.002 μB
SCF converged after 80 iterations
Magnetization: -0.0015 μB (133.9992 up, 134.0008 down)
Absolute magnetization: 0.0018 μB (∫|ρ↑−ρ↓|, with the PAW one-centre terms)
E sigma→0 (E₀):  -155890.270362 eV

Our DFT code, spin-polarised r²SCAN, polymorph S7, seeded moments: opposed 1 (some lines and columns)
Crystal: 16 atoms, lattice volume = 228.113 Å³
Starting moments: Σ|m| = 6 μB on 6 of 16 sites
SCF iter   1: F=-139218.521576 eV  dr2=1.68e4  M=0.000 μB ∫|m|=4.928 μB
SCF iter   2: F=-155829.444128 eV  dr2=6.88e1  M=0.000 μB ∫|m|=1.839 μB
SCF iter  15: F=-155890.303513 eV  dr2=7.38e-5  M=0.000 μB ∫|m|=0.101 μB
SCF iter  28: F=-155890.303693 eV  dr2=4.61e-10  M=0.000 μB ∫|m|=0.000 μB
SCF converged after 28 iterations
Magnetization: 0.0000 μB (134.0000 up, 134.0000 down)
Absolute magnetization: 0.0001 μB (∫|ρ↑−ρ↓|, with the PAW one-centre terms)
E sigma→0 (E₀):  -155890.270362 eV

Our DFT code, spin-polarised r²SCAN, polymorph S7, seeded moments: opposed 2 (some lines and columns)
Crystal: 16 atoms, lattice volume = 228.113 Å³
Starting moments: Σ|m| = 6 μB on 6 of 16 sites
SCF iter   1: F=-139077.878767 eV  dr2=1.69e4  M=-0.055 μB ∫|m|=4.562 μB
SCF iter   2: F=-155826.698057 eV  dr2=7.16e1  M=-0.039 μB ∫|m|=1.929 μB
SCF iter  39: F=-155890.303419 eV  dr2=3.05e-5  M=0.272 μB ∫|m|=0.325 μB
SCF iter  76: F=-155890.303693 eV  dr2=2.93e-10  M=-0.000 μB ∫|m|=0.000 μB
SCF converged after 76 iterations
Magnetization: -0.0000 μB (134.0000 up, 134.0000 down)
Absolute magnetization: 0.0004 μB (∫|ρ↑−ρ↓|, with the PAW one-centre terms)
E sigma→0 (E₀):  -155890.270362 eV

Fixed total moments in r²SCAN, polymorph S7
M (μB a cell)  E (eV)         above M = 0 (meV a cell)
0.4            -155890.26929  1.08
0.8            -155890.26909  1.27
1.6            -155890.25721  13.16
3.2            -155890.17192  98.44
6.4            -155889.44653  823.83

Our DFT code, spin-polarised r²SCAN, polymorph S8, seeded moments: parallel (some lines and columns)
Crystal: 64 atoms, lattice volume = 910.589 Å³
Starting moments: Σ|m| = 24 μB on 24 of 64 sites
SCF iter   1: F=-560877.368476 eV  dr2=6.30e4  M=15.136 μB ∫|m|=15.693 μB
SCF iter   2: F=-623299.992545 eV  dr2=2.93e2  M=5.031 μB ∫|m|=6.613 μB
SCF iter  10: F=-623560.632742 eV  dr2=1.35e-1  M=4.975 μB ∫|m|=5.906 μB
SCF iter  18: F=-623560.738597 eV  dr2=2.69e-6  M=4.254 μB ∫|m|=4.957 μB
SCF converged after 18 iterations
Magnetization: 4.2543 μB (538.1271 up, 533.8729 down)
Absolute magnetization: 4.9600 μB (∫|ρ↑−ρ↓|, with the PAW one-centre terms)
E sigma→0 (E₀):  -623560.583455 eV
